# Local structure and the atoms' vibrations: Cs7K6Rb7Tl7N9, polymorph S117

The nominal charges in Cs7K6Rb7Tl7N9 are Cs +1, K +1, Rb +1, Tl +1 and N -3.

Local structure and the atoms' vibrations of polymorph S117: near contacts, from the learned potential's harmonic phonons
| Pair | Contacts in the primitive cell | Mean length (Å) | Static variance (Å²) | Thermal σ² at 20 K (Å²) | At 300 K | Range of lengths (Å) | Range of σ² at 300 K |
| --- | --- | --- | --- | --- | --- | --- | --- |
| N–N | 5 | 1.169 | 0.0001 | 0.0013 | 0.0014 | 1.155 to 1.186 | 0.0013 to 0.0014 |
| K–N | 1 | 2.881 | 0.0000 | 0.0093 | 0.0364 | 2.881 to 2.881 | 0.0364 to 0.0364 |
| Rb–N | 5 | 3.018 | 0.0018 | 0.0089 | 0.0349 | 2.953 to 3.085 | 0.0272 to 0.0437 |
| Cs–N | 28 | 3.272 | 0.0279 | 0.0089 | 0.0393 | 3.062 to 3.719 | 0.0214 to 0.1031 |
| K–Tl | 14 | 3.639 | 0.0079 | 0.0063 | 0.0382 | 3.508 to 3.818 | 0.0267 to 0.0581 |
| Rb–Tl from 3.63 Å | 3 | 3.716 | 0.0039 | 0.0050 | 0.0365 | 3.628 to 3.761 | 0.0284 to 0.0413 |
| Rb–Tl from 4.15 Å | 1 | 4.148 | 0.0000 | 0.0074 | 0.0702 | 4.148 to 4.148 | 0.0702 to 0.0702 |
| Cs–Tl from 3.74 Å | 18 | 3.971 | 0.0177 | 0.0050 | 0.0453 | 3.742 to 4.169 | 0.0256 to 0.0654 |
| Cs–Tl from 4.40 Å | 4 | 4.551 | 0.0218 | 0.0072 | 0.0761 | 4.403 to 4.774 | 0.0600 to 0.0888 |
| Tl–Tl | 16 | 3.194 | 0.0049 | 0.0026 | 0.0174 | 3.098 to 3.344 | 0.0126 to 0.0273 |

The atoms' vibrations in S117, where β is the reduced partition function ratio for a nominal isotope one unit heavier than the element's mean mass
| Element | Kinetic energy at 300 K (meV) | Mean force constant (N/m) | 1000 ln β per mass unit at 300 K | At 600 K |
| --- | --- | --- | --- | --- |
| N | 65.48 | 525 | 68.82 | 24.27 |
| K | 39.21 | 13 | 0.41 | 0.10 |
| Rb | 38.95 | 12 | 0.08 | 0.02 |
| Cs | 38.99 | 22 | 0.06 | 0.02 |
| Tl | 39.05 | 44 | 0.05 | 0.01 |

Limits and warnings
The motion is harmonic, so the peaks are symmetric. These values have no error bar of their own.
For these phonons DFT's structure of S117 was relaxed afresh in the learned potential, which changed it by −3.3% in volume and up to 0.66 Å in an atom's place. The phonons are those of the result, which can differ from the search's structure too.
In S117 46% of the rms force at 100 K isn't harmonic, so its values at that temperature and above are rough.
No separate long-range electric term is added to the phonons, so the splitting of longitudinal from transverse optical modes is missing at Γ and rough near it.
The Cs–N shell has no clear end, as the next distance after 3.719 Å is 3.860 Å.

Wall time and hardware
The phonons, the pair distributions and the neutron spectra together, in the learned potential, for S117 (36 atoms in the cell): 25 s on one H100 and 20 CPU cores, both shared with up to five other calculations.
